# Optical properties: Li4Fe2SnBr14, polymorph S72

The nominal charges in Li4Fe2SnBr14 are Li +1, Fe +3, Sn +4 and Br -1.

Optical properties of Li4Fe2SnBr14 in polymorph S72
Structure: S72 (P-1), 21 atoms
Spins: parallel, the lowest order found in this cell; U − J: Fe 2.2 eV, as calculated in VASP for this composition, chosen within the range tried to match HSE06's moment
Method: independent electrons in r²SCAN+rVV10+U, shifted by 0.72 eV to HSE06's gap
Left out: excitons, local fields (not in the ±; a field response has them), transitions that need a phonon, spin–orbit coupling in the spectrum, bands over 30 eV up, transitions within an open shell
Not in the ±: the shift gives a least direct gap of 2.61 eV, above HSE06's own 2.55 at its few points (S72 (P-1))


VASP, static dielectric tensor before the shift
     E(ev)        X           Y           Z          XY          YZ          ZX
    0.000000    4.373092    4.669272    4.566164    0.106909   -0.039507    0.025300

VASP, HSE06's levels at the band edges (eV)
 spin component 2
 k-point     1 :       0.0000    0.0000    0.0000
  band No.  band energies     occupation
     72      -0.5534      1.00000
     73      -0.5328      1.00000
     74       2.0126      0.00000
     75       2.0417      0.00000
 spin component 2
 k-point     3 :       0.0000    0.5000    0.0000
  band No.  band energies     occupation
     72      -0.6597      1.00000
     73      -0.6246      1.00000
     74       1.9902      0.00000
     75       2.0151      0.00000

Direct transitions in r²SCAN+rVV10+U, with oscillator strengths f along x, y, z
lowest: 1.887 eV at Γ in spin 2, (Br p 98%) → (Fe d 93%), f = 0.0000, 0.0000, 0.0000
lowest with f ≥ 0.05: 1.914 eV at Γ in spin 2, (Br p 98%) → (Fe d 90%), f = 0.1453, 0.0190, 0.0062

First and highest prominent peaks of the mean ε₂ below 13 eV
3.40 eV: 2.83, Br p → Fe d 63% and Br p → Br p 25%
6.64 eV: 2.58, Br p → Br p 39% and Br p → Sn s 16%
10.52 eV: 5.88, Br p → Br d 35% and Br p → Br p 23%

Gap within each spin, in r²SCAN+U and in HSE06, both at 500 eV on a 2×2×1 mesh plus the band edges' points, with no rVV10 (eV)
spin 1: 2.38, 3.08
spin 2: 1.88, 2.52

Highest prominent peak of the loss function below 25 eV
21.8 eV: 2.29

Colour of daylight after 10 µm (CIELAB)
after the shift: L* 99, a* -27, b* 88
with no shift: L* 8, a* 43, b* 14

Values (± is the change between k-meshes, and at least the last digit; the spectrum's two meshes share their count along a₃)
Gap in r²SCAN+rVV10+U (eV): 1.80
Gap in HSE06 (eV): 2.52 ± 0.13
Least direct gap after the shift (eV): 2.61 ± 0.13
Gap in HSE06 with r²SCAN+U's spin–orbit change (eV): 2.46 ± 0.13
Mean electronic permittivity after the shift: 4.14 ± 0.06
Most that the missing bands could add to it, by the sum rule: 0.08
Mean permittivity with no shift: 4.54
Mean index at 589 nm: 2.185 ± 0.034
Birefringence at 589 nm without local fields: 0.115 ± 0.013
Energy at which absorption first reaches 1 per µm (eV): 2.63 ± 0.12
Absorption 0.5 eV above the least direct gap (1/µm): 12.6 ± 0.7
Ideal solar efficiency of a 500 nm film (%): 9.6 ± 2.1
Solar limit of a perfect absorber with the same gap (%): 12.1 ± 2.3

Wall time and hardware
r²SCAN+rVV10+U, self-consistent (for the spectrum), in VASP at 600 eV, 21 atoms of S72 (P-1), 20 k-points, 105 bands: 504 s on 60 CPU cores (Intel(R) Xeon(R) Processor)
r²SCAN+rVV10+U, dielectric function at the held density (for the spectrum), in VASP at 600 eV, 21 atoms of S72 (P-1), 10 k-points, 270 bands: 176 s on 60 CPU cores (Intel(R) Xeon(R) Processor)
r²SCAN+rVV10+U, dielectric function at the held density (for the spectrum), in VASP at 600 eV, 21 atoms of S72 (P-1), 26 k-points, 300 bands: 996 s on 60 CPU cores (Intel(R) Xeon(R) Processor)
r²SCAN+rVV10+U, dipoles at single k-points at the held density (for the spectrum), in VASP at 600 eV, 21 atoms of S72 (P-1), 1 k-point, 120 bands: 38 s on 60 CPU cores (Intel(R) Xeon(R) Processor)
r²SCAN+U, self-consistent (for HSE06's gap), in VASP at 500 eV, 21 atoms of S72 (P-1), 4 k-points, 105 bands: 81 s on 60 CPU cores (Intel(R) Xeon(R) Processor)
r²SCAN+U, continued with the band edges' points (for HSE06's gap), in VASP at 500 eV, 21 atoms of S72 (P-1), 4 k-points, 105 bands: 53 s on 60 CPU cores (Intel(R) Xeon(R) Processor)
HSE06, self-consistent from converged r²SCAN+U orbitals (for HSE06's gap), in VASP at 500 eV, 21 atoms of S72 (P-1), 4 k-points, 90 bands: 138 s on 60 CPU cores (Intel(R) Xeon(R) Processor)
r²SCAN+U, self-consistent (for the error bar of HSE06's gap), in VASP at 500 eV, 21 atoms of S72 (P-1), 1 k-point, 105 bands: 49 s on 60 CPU cores (Intel(R) Xeon(R) Processor)
r²SCAN+U, continued with the band edges' points (for the error bar of HSE06's gap), in VASP at 500 eV, 21 atoms of S72 (P-1), 1 k-point, 105 bands: 41 s on 60 CPU cores (Intel(R) Xeon(R) Processor)
HSE06, self-consistent from converged r²SCAN+U orbitals (for the error bar of HSE06's gap), in VASP at 500 eV, 21 atoms of S72 (P-1), 1 k-point, 120 bands: 54 s on 60 CPU cores (Intel(R) Xeon(R) Processor)
r²SCAN+U, self-consistent (for the spin–orbit change), in VASP at 500 eV, 21 atoms of S72 (P-1), 4 k-points, 105 bands: 88 s on 60 CPU cores (Intel(R) Xeon(R) Processor)
r²SCAN+U, continued with the band edges' points (for the spin–orbit change), in VASP at 500 eV, 21 atoms of S72 (P-1), 4 k-points, 105 bands: 61 s on 60 CPU cores (Intel(R) Xeon(R) Processor)
Rough PBE+U steps, only to start the orbitals of spinors (for the spin–orbit change), in VASP at 500 eV, 21 atoms of S72 (P-1), 4 k-points, 210 bands: 90 s on 60 CPU cores (Intel(R) Xeon(R) Processor)
r²SCAN+U with spin–orbit coupling, self-consistent (for the spin–orbit change), in VASP at 500 eV, 21 atoms of S72 (P-1), 4 k-points, 210 bands: 384 s on 60 CPU cores (Intel(R) Xeon(R) Processor)
r²SCAN+U with spin–orbit coupling, continued with the band edges' points (for the spin–orbit change), in VASP at 500 eV, 21 atoms of S72 (P-1), 4 k-points, 210 bands: 186 s on 60 CPU cores (Intel(R) Xeon(R) Processor)

Further known sources of error: the limited number of empty bands.
